# A comparison of magnetic orders under pressure for S2: NiH2BrN

Its self-consistent runs. A gap that is reported also takes in k-points off these meshes
| Program | Functional | Cutoff (eV) | Cell | Å³/atom | k-points | Energy (eV) | Band edges on its mesh (eV) | Pressure (GPa) | Largest force (eV/Å) |
| --- | --- | --- | --- | --- | --- | --- | --- | --- | --- |
| Our DFT code | r2scan+rvv10 (spin) | 500 | Ni8N8H16Br8 | 12.470 | 28 | −72432.13297 | 5.4433 6.4727 | −0.117 | 0.0009 |
| Our DFT code | r2scan+rvv10 (spin) | 500 | Ni8N8H16Br8 | 12.595 | 28 | −72432.12585 | 5.3363 6.3639 | −0.324 | 0.0011 |
| Our DFT code | r2scan+rvv10 (spin) | 500 | Ni8N8H16Br8 | 12.595 | 28 | −72432.11614 | 5.3357 6.3604 | −0.560 | 0.0010 |
| Our DFT code | r2scan+rvv10 (spin) | 500 | Ni8N8H16Br8 | 12.595 | 28 | −72432.12084 | 5.3211 6.3450 | −0.431 | 0.0010 |
| Our DFT code | r2scan+rvv10 (spin) | 500 | Ni8N8H16Br8 | 12.470 | 28 | −72432.12794 | 5.4411 6.4793 | 0.020 | 0.0018 |
| Our DFT code | r2scan+rvv10 (spin) | 500 | Ni8N8H16Br8 | 12.223 | 28 | −72432.12425 | 5.6669 6.7040 | 0.374 | 0.0017 |
| Our DFT code | r2scan+rvv10 (spin) | 500 | Ni8N8H16Br8 | 12.722 | 28 | −72432.11276 | 5.2237 6.2481 | −0.537 | 0.0015 |
| Our DFT code | r2scan+rvv10 (spin) | 500 | Ni8N8H16Br8 | 12.223 | 28 | −72432.12430 | 5.6674 6.7042 | 0.381 | 0.0017 |
| Our DFT code | r2scan+rvv10 (spin) | 500 | Ni8N8H16Br8 | 12.722 | 28 | −72432.11274 | 5.2233 6.2479 | −0.543 | 0.0013 |
| Our DFT code | r2scan+rvv10 (spin) | 500 | Ni8N8H16Br8 | 12.223 | 28 | −72432.12430 | 5.6675 6.7042 | 0.381 | 0.0017 |
| Our DFT code | r2scan+rvv10 (spin) | 500 | Ni8N8H16Br8 | 12.722 | 28 | −72432.11274 | 5.2232 6.2479 | −0.543 | 0.0013 |
| Our DFT code | r2scan+rvv10 (spin) | 500 | Ni8N8H16Br8 | 12.223 | 28 | −72432.11385 | 5.6709 6.6787 | 0.398 | 0.0057 |
| Our DFT code | r2scan+rvv10 (spin) | 500 | Ni8N8H16Br8 | 12.470 | 28 | −72432.12468 | 5.4471 6.4473 | −0.103 | 0.0054 |
| Our DFT code | r2scan+rvv10 (spin) | 500 | Ni8N8H16Br8 | 12.722 | 28 | −72432.10610 | 5.2272 6.2226 | −0.532 | 0.0024 |
